# Searches of neighbouring compositions: Rb2Sr2AsN

DFT here is VASP in r²SCAN+rVV10. “The potential” is a learned interatomic potential.

Rb4SrAs2, as DFT relaxed it:
P42/nmc (origin choice 1); a 11.475, b 11.475, c 7.910, α 90.0, β 90.0, γ 90.0
Rb 8f 0.234 0.766 0.000
Rb 8g 0.500 0.666 0.213
Sr 4d 0.500 0.000 0.029
As 8g 0.719 0.000 0.281
Rb has 3 or 4 As at 3.52–3.74 Å; Sr has 4 As at 3.19–3.21 Å.

The relaxation of Rb4SrAs2 on the coarser k-mesh, printed by the script:
step   energy/eV  volume/Å³  force/(eV/Å)  pressure/GPa  cycles
   1  -464.62057   1038.643         0.035          0.11      12
   2   -464.6067   1059.553        0.0309        -0.253      15
   3  -464.64529    1041.48        0.0114         0.017      18

VASP's OSZICAR for Rb4SrAs2, on the final 3×2×2 k-mesh:
       N       E                     dE             d eps       ncg     rms          rms(c)
DAV:   1    -0.465069959850E+03   -0.46507E+03   -0.74926E+00  2332   0.973E+00    0.261E+01
DAV:   2    -0.465092937997E+03   -0.22978E-01   -0.43162E-01  3792   0.189E+00    0.153E+01
DAV:   3    -0.465095840981E+03   -0.29030E-02   -0.12474E-01  3340   0.965E-01    0.117E+01
DAV:   4    -0.465099958816E+03   -0.41178E-02   -0.17132E-02  3912   0.346E-01    0.100E+01
DAV:   5    -0.465097414117E+03    0.25447E-02   -0.20888E-02  3140   0.336E-01    0.209E+00
DAV:   6    -0.465097492940E+03   -0.78823E-04   -0.16202E-03  2896   0.129E-01    0.118E+00
DAV:   7    -0.465097439173E+03    0.53767E-04   -0.32208E-04  3576   0.557E-02    0.215E-01
DAV:   8    -0.465097429431E+03    0.97424E-05   -0.93087E-05  2496   0.283E-02    0.218E-01
DAV:   9    -0.465097433538E+03   -0.41066E-05   -0.14669E-05  1544   0.162E-02
   1 F= -.46509743E+03 E0= -.46509743E+03  d E =-.932927E-18

Sr2AsN2, as DFT relaxed it:
Pnma; a 9.820, b 3.763, c 10.271, α 90.0, β 90.0, γ 90.0
Sr 4c 0.844 0.750 0.483
Sr 4c 0.489 0.750 0.659
As 4c 0.243 0.750 0.302
N 4c 0.347 0.750 0.450
N 4c 0.935 0.250 0.648
Sr has 8 or 9 As/N at 2.55–3.30 Å; As–N contacts of 1.82–1.83 Å.

The relaxation of Sr2AsN2 on the coarser k-mesh, printed by the script:
step   energy/eV  volume/Å³  force/(eV/Å)  pressure/GPa  cycles
   1  -304.09625    377.595        0.0951         0.466       8
   2  -304.08519    385.195        0.0955        -0.765      10
   3  -304.10405    379.949        0.0067        -0.011      17
   4  -304.10392    379.588        0.0035         0.087      18

VASP's OSZICAR for Sr2AsN2, on the final 9×4×4 k-mesh:
       N       E                     dE             d eps       ncg     rms          rms(c)
DAV:   1    -0.304060385828E+03   -0.30406E+03   -0.49670E+00 11620   0.107E+01    0.325E+01
DAV:   2    -0.304025421238E+03    0.34965E-01   -0.31982E-01 15768   0.326E+00    0.208E+01
DAV:   3    -0.304034048172E+03   -0.86269E-02   -0.17388E-01 14352   0.159E+00    0.638E+00
DAV:   4    -0.304024393686E+03    0.96545E-02   -0.61199E-02 15280   0.115E+00    0.348E+00
DAV:   5    -0.304024627071E+03   -0.23339E-03   -0.39977E-03 14024   0.282E-01    0.333E-01
DAV:   6    -0.304024604262E+03    0.22809E-04   -0.95847E-04 17456   0.171E-01    0.285E-01
DAV:   7    -0.304024576452E+03    0.27810E-04   -0.20918E-04 13608   0.654E-02    0.212E-01
DAV:   8    -0.304024574643E+03    0.18082E-05   -0.15243E-05  9504   0.208E-02
   1 F= -.30402457E+03 E0= -.30401741E+03  d E =-.143240E-01

Sr2AsN, as DFT relaxed it:
Pm; a 7.437, b 7.689, c 7.516, α 90.0, β 93.1, γ 90.0
Sr 2c 0.335 0.769 0.708
Sr 2c 0.859 0.240 0.648
Sr 2c 0.300 0.244 0.199
Sr 1b 0.903 0.500 0.094
Sr 1a 0.710 0.000 0.078
As 1a 0.565 0.000 0.461
As 1b 0.108 0.500 0.466
As 1b 0.524 0.500 0.960
As 1a 0.092 0.000 0.920
N 2c 0.986 0.198 0.996
N 1a 0.337 0.000 0.981
N 1a 0.076 0.000 0.678
Sr has 4 to 6 As/N at 2.45–3.29 Å; As–N contacts of 1.81–1.85 Å.

The relaxation of Sr2AsN on the coarser k-mesh, printed by the script:
step   energy/eV  volume/Å³  force/(eV/Å)  pressure/GPa  cycles
   1   -266.3397    426.396        0.1022         0.325      12
   2  -266.33171    434.979        0.1031        -0.485      13
   3  -266.34337    429.161        0.0072        -0.001      19

VASP's OSZICAR for Sr2AsN, on the final 3×3×3 k-mesh:
       N       E                     dE             d eps       ncg     rms          rms(c)
DAV:   1    -0.266390194344E+03   -0.26639E+03   -0.50742E+00  2296   0.120E+01    0.379E+01
DAV:   2    -0.266364383202E+03    0.25811E-01   -0.32179E-01  2952   0.283E+00    0.235E+01
DAV:   3    -0.266358602189E+03    0.57810E-02   -0.24955E-01  2920   0.251E+00    0.482E+00
DAV:   4    -0.266350833210E+03    0.77690E-02   -0.50370E-02  2824   0.131E+00    0.139E+00
DAV:   5    -0.266350904805E+03   -0.71595E-04   -0.19618E-02  3000   0.629E-01    0.126E+00
DAV:   6    -0.266350503077E+03    0.40173E-03   -0.19057E-03  2944   0.210E-01    0.358E-01
DAV:   7    -0.266350395930E+03    0.10715E-03   -0.19453E-03  3064   0.145E-01    0.201E-01
DAV:   8    -0.266350388125E+03    0.78052E-05   -0.14911E-04  2528   0.587E-02    0.959E-02
DAV:   9    -0.266350384251E+03    0.38743E-05   -0.12120E-04  2632   0.462E-02    0.782E-02
DAV:  10    -0.266350384010E+03    0.24052E-06   -0.12300E-05  1960   0.183E-02
   1 F= -.26635038E+03 E0= -.26635038E+03  d E =-.522590E-27

RbSr4As3, as DFT relaxed it:
Pbam; a 8.095, b 14.058, c 4.706, α 90.0, β 90.0, γ 90.0
Rb 2b 0.000 0.000 0.500
Sr 4h 0.306 0.804 0.500
Sr 4g 0.832 0.398 0.000
As 4g 0.978 0.193 0.000
As 2d 0.500 0.000 0.500
Rb has 6 As at 3.59–4.05 Å; Sr has 4 or 5 As at 3.07–3.32 Å.

The relaxation of RbSr4As3 on the coarser k-mesh, printed by the script:
step   energy/eV  volume/Å³  force/(eV/Å)  pressure/GPa  cycles
   1  -293.01928    532.419         0.051         0.283      10
   2  -293.01159    543.135        0.0456        -0.312      13
   3   -293.0275     535.32        0.0225         0.001      15
   4  -293.02808    535.537        0.0041        -0.031      16

VASP's OSZICAR for RbSr4As3, on the final 5×3×2 k-mesh:
       N       E                     dE             d eps       ncg     rms          rms(c)
DAV:   1    -0.293048178109E+03   -0.29305E+03   -0.52051E+00  2988   0.943E+00    0.361E+01
DAV:   2    -0.293059698860E+03   -0.11521E-01   -0.19915E-01  4664   0.181E+00    0.222E+01
DAV:   3    -0.293065686941E+03   -0.59881E-02   -0.10584E-01  3776   0.102E+00    0.608E+00
DAV:   4    -0.293063787246E+03    0.18997E-02   -0.12271E-02  4504   0.389E-01    0.317E+00
DAV:   5    -0.293062797943E+03    0.98930E-03   -0.84724E-03  3692   0.367E-01    0.612E+00
DAV:   6    -0.293062777346E+03    0.20597E-04   -0.33468E-03  3352   0.234E-01    0.455E-01
DAV:   7    -0.293062790936E+03   -0.13591E-04   -0.47615E-04  4140   0.748E-02    0.222E-01
DAV:   8    -0.293062796683E+03   -0.57464E-05   -0.24219E-05  2920   0.173E-02    0.129E-01
DAV:   9    -0.293062800785E+03   -0.41026E-05   -0.27674E-06  1820   0.943E-03
   1 F= -.29306280E+03 E0= -.29306280E+03  d E =-.226269E-12

SrN, as DFT relaxed it:
C2/m; a 13.469, b 3.750, c 6.701, α 90.0, β 94.6, γ 90.0
Sr 4i 0.354 0.000 0.093
Sr 4i 0.151 0.000 0.392
N 4i 0.022 0.000 0.082
N 4i 0.247 0.000 0.749
Sr has 4 or 7 N at 2.55–2.95 Å; N–N contacts of 1.21 Å.

The relaxation of SrN on the coarser k-mesh, printed by the script:
step   energy/eV  volume/Å³  force/(eV/Å)  pressure/GPa  cycles
   1  -119.75114    171.915        0.2269        -0.955       9
   2   -119.7482    168.486        0.5045        -0.759      14
   3  -119.78061    168.172        0.0679         0.347      11
   4  -119.78264    168.359        0.0224         0.112      13
   5  -119.78284    168.695        0.0141         0.016      13

VASP's OSZICAR for SrN, on the final 9×5×5 k-mesh:
       N       E                     dE             d eps       ncg     rms          rms(c)
DAV:   1    -0.119944120121E+03   -0.11994E+03   -0.28271E+00 11712   0.112E+01    0.302E+01
DAV:   2    -0.119792674498E+03    0.15145E+00   -0.93352E-01 13764   0.470E+00    0.153E+01
DAV:   3    -0.119812452705E+03   -0.19778E-01   -0.41706E-01 13820   0.315E+00    0.433E+00
DAV:   4    -0.119781313076E+03    0.31140E-01   -0.19932E-01 15172   0.198E+00    0.658E-01
DAV:   5    -0.119780646408E+03    0.66667E-03   -0.12471E-02 13100   0.663E-01    0.443E-01
DAV:   6    -0.119780698375E+03   -0.51967E-04   -0.15055E-03 13868   0.249E-01    0.351E-01
DAV:   7    -0.119780687187E+03    0.11188E-04   -0.40159E-04 14068   0.104E-01    0.148E-01
DAV:   8    -0.119780682696E+03    0.44910E-05   -0.88910E-05 13916   0.521E-02    0.422E-02
DAV:   9    -0.119780682725E+03   -0.29068E-07   -0.49679E-06  9772   0.176E-02
   1 F= -.11978068E+03 E0= -.11976992E+03  d E =-.215210E-01

Rb3As, as DFT relaxed it:
P63/mmc; a 6.028, b 6.028, c 10.631, α 90.0, β 90.0, γ 120.0
Rb 4f 0.333 0.667 0.582
Rb 2b 0.000 0.000 0.750
As 2c 0.667 0.333 0.750
Rb has 3 or 4 As at 3.48–3.91 Å.

The relaxation of Rb3As on the coarser k-mesh, printed by the script:
step   energy/eV  volume/Å³  force/(eV/Å)  pressure/GPa  cycles
   1  -127.07433    343.107        0.0331        -0.304      10
   2  -127.08253    336.291        0.0357        -0.048      14
   3  -127.08401    334.504         0.002        -0.001      15

VASP's OSZICAR for Rb3As, on the final 5×5×2 k-mesh:
       N       E                     dE             d eps       ncg     rms          rms(c)
DAV:   1    -0.127085282222E+03   -0.12709E+03   -0.19556E+00  1312   0.780E+00    0.630E+00
DAV:   2    -0.127093259841E+03   -0.79776E-02   -0.13160E-01  2096   0.174E+00    0.922E+00
DAV:   3    -0.127094818990E+03   -0.15591E-02   -0.76818E-03  1520   0.325E-01    0.975E+00
DAV:   4    -0.127096839587E+03   -0.20206E-02   -0.97369E-03  1912   0.366E-01    0.199E+00
DAV:   5    -0.127098171761E+03   -0.13322E-02   -0.22468E-03  1392   0.254E-01    0.619E+00
DAV:   6    -0.127097837120E+03    0.33464E-03   -0.43846E-04  1976   0.858E-02    0.507E+00
DAV:   7    -0.127097656961E+03    0.18016E-03   -0.19742E-04  1688   0.445E-02    0.390E+00
DAV:   8    -0.127097508147E+03    0.14881E-03   -0.24430E-04  1600   0.604E-02    0.273E+00
DAV:   9    -0.127097340159E+03    0.16799E-03   -0.76955E-04  1600   0.104E-01    0.322E-01
DAV:  10    -0.127097336590E+03    0.35690E-05   -0.26971E-05  1392   0.241E-02    0.588E-02
DAV:  11    -0.127097335589E+03    0.10014E-05   -0.13161E-05  1080   0.121E-02
   1 F= -.12709734E+03 E0= -.12709734E+03  d E =-.104591E-05

Sr4As3, as DFT relaxed it:
Pbam; a 12.153, b 12.761, c 10.961, α 90.0, β 90.0, γ 90.0
Sr 4g 0.602 0.793 0.000
Sr 8i 0.405 0.764 0.724
Sr 4g 0.774 0.578 0.000
Sr 8i 0.674 0.933 0.678
Sr 4h 0.124 0.866 0.500
Sr 4e 0.000 0.000 0.816
As 4f 0.500 0.000 0.884
As 4h 0.864 0.886 0.500
As 8i 0.837 0.177 0.234
As 4h 0.462 0.908 0.500
As 4g 0.861 0.858 0.000
Sr has 4 to 6 As at 3.00–3.72 Å; As–As contacts of 2.52–2.54 Å.

The relaxation of Sr4As3 on the coarser k-mesh, printed by the script:
step    energy/eV  volume/Å³  force/(eV/Å)  pressure/GPa  cycles
   1  -1045.08907   1732.109        0.0956        -0.736       9
   2   -1045.1761   1697.687        0.1011        -0.009      23
   3  -1045.20786   1695.317        0.0198         0.009      16
   4  -1045.31832   1695.317        0.2235         0.059       8
   5  -1045.26202   1729.442        0.2186         -0.66      12
   6  -1045.36788   1699.884        0.0277        -0.003      14

VASP's OSZICAR for Sr4As3, on the final 2×2×2 k-mesh:
       N       E                     dE             d eps       ncg     rms          rms(c)
DAV:   1    -0.104536653102E+04   -0.10454E+04   -0.19993E+01  7230   0.127E+01    0.636E+01
DAV:   2    -0.104537478011E+04   -0.82491E-02   -0.74990E-01  8710   0.229E+00    0.389E+01
DAV:   3    -0.104537714756E+04   -0.23674E-02   -0.39899E-01  8250   0.169E+00    0.857E+00
DAV:   4    -0.104536784061E+04    0.93070E-02   -0.73376E-02  8810   0.708E-01    0.197E+00
DAV:   5    -0.104536793301E+04   -0.92404E-04   -0.75283E-03  8550   0.276E-01    0.387E-01
DAV:   6    -0.104536794487E+04   -0.11859E-04   -0.10293E-03  8920   0.804E-02    0.511E-01
DAV:   7    -0.104536786098E+04    0.83892E-04   -0.30259E-04  7220   0.426E-02    0.112E-01
DAV:   8    -0.104536786590E+04   -0.49184E-05   -0.29356E-05  4510   0.154E-02
   1 F= -.10453679E+04 E0= -.10453679E+04  d E =-.423366E-16

N, as DFT relaxed it:
P42/mnm; a 3.963, b 3.963, c 5.140, α 90.0, β 90.0, γ 90.0
N 4f 0.902 0.902 0.000
N–N contacts of 1.10 Å.

The relaxation of N on the coarser k-mesh, printed by the script:
step  energy/eV  volume/Å³  force/(eV/Å)  pressure/GPa  cycles
   1  -36.09055     89.163        0.7985          0.74       8
   2   -36.0929     87.388        0.8177         0.817       9
   3  -36.09998     82.655        0.3877         0.419       8
   4  -36.10111     82.069        0.0048        -0.115       8
   5  -36.10132     81.142        0.0217        -0.126       8
   6  -36.10168     80.093        0.0029        -0.033       7
   7  -36.10164     80.718        0.0047        -0.097       9

VASP's OSZICAR for N, on the final 8×8×7 k-mesh:
       N       E                     dE             d eps       ncg     rms          rms(c)
DAV:   1    -0.361053631932E+02   -0.36105E+02   -0.62533E-01  2880   0.129E+01    0.654E-01
DAV:   2    -0.361016075842E+02    0.37556E-02   -0.13183E-02  3856   0.107E+00    0.344E-01
DAV:   3    -0.361016013584E+02    0.62258E-05   -0.34395E-03  4232   0.624E-01    0.723E-02
DAV:   4    -0.361016443122E+02   -0.42954E-04   -0.12937E-04  4576   0.113E-01    0.242E-02
DAV:   5    -0.361016557763E+02   -0.11464E-04   -0.96922E-06  3792   0.270E-02    0.373E-03
DAV:   6    -0.361016569984E+02   -0.12221E-05   -0.75123E-07  3240   0.107E-02    0.120E-03
DAV:   7    -0.361016577201E+02   -0.72174E-06   -0.36363E-07  3216   0.700E-03
   1 F= -.36101658E+02 E0= -.36101658E+02  d E =-.258984E-11

Sr3N2, as DFT relaxed it:
Ia-3; a 12.212, b 12.212, c 12.212, α 90.0, β 90.0, γ 90.0
Sr 48e 0.360 0.633 0.905
N 24d 0.207 0.000 0.750
N 8a 0.000 0.000 0.500
Sr has 4 N at 2.61–2.64 Å.

The relaxation of Sr3N2 on the coarser k-mesh, printed by the script:
step   energy/eV  volume/Å³  force/(eV/Å)  pressure/GPa  cycles
   1  -641.49139    923.493        0.0746        -0.776      12
   2  -641.51723    905.146        0.0789         0.355      16
   3   -641.5343    910.551        0.0081         0.005      15

VASP's OSZICAR for Sr3N2, on the final 3×3×3 k-mesh:
       N       E                     dE             d eps       ncg     rms          rms(c)
DAV:   1    -0.644957700672E+03   -0.64496E+03   -0.47911E+01  2368   0.207E+01    0.574E+01
DAV:   2    -0.642232260711E+03    0.27254E+01   -0.33922E+01  2264   0.110E+01    0.475E+01
DAV:   3    -0.641910266438E+03    0.32199E+00   -0.10089E+01  2352   0.691E+00    0.780E+00
DAV:   4    -0.641539494726E+03    0.37077E+00   -0.13941E+00  2344   0.300E+00    0.371E+00
DAV:   5    -0.641541608499E+03   -0.21138E-02   -0.15441E-01  2048   0.724E-01    0.558E-01
DAV:   6    -0.641541606883E+03    0.16158E-05   -0.16898E-02  2224   0.409E-01    0.430E-01
DAV:   7    -0.641541149521E+03    0.45736E-03   -0.30330E-03  2584   0.197E-01    0.284E-01
DAV:   8    -0.641541140306E+03    0.92152E-05   -0.97640E-04  1936   0.604E-02    0.560E-02
DAV:   9    -0.641541120780E+03    0.19526E-04   -0.98170E-05  1912   0.351E-02    0.559E-02
DAV:  10    -0.641541123896E+03   -0.31158E-05   -0.14413E-05  1152   0.156E-02
   1 F= -.64154112E+03 E0= -.64154112E+03  d E =-.670158E-20

Rb, as DFT relaxed it:
I4/mmm; a 5.027, b 5.027, c 7.313, α 90.0, β 90.0, γ 90.0
Rb 2a 0.000 0.000 0.000
Rb has 12 neighbours at 5.03–5.10 Å.

The relaxation of Rb on the coarser k-mesh, printed by the script:
step  energy/eV  volume/Å³  force/(eV/Å)  pressure/GPa  cycles
   1  -15.86997     95.681             0        -0.087      11
   2  -15.87074      93.78             0        -0.035      13
   3  -15.87088     92.407             0         0.006      10

VASP's OSZICAR for Rb, on the final 8×8×9 k-mesh:
       N       E                     dE             d eps       ncg     rms          rms(c)
DAV:   1    -0.158651905434E+02   -0.15865E+02   -0.22477E-01  7060   0.202E+00    0.232E+00
DAV:   2    -0.158663199346E+02   -0.11294E-02   -0.25939E-02 10628   0.635E-01    0.131E+00
DAV:   3    -0.158667714283E+02   -0.45149E-03   -0.90884E-03 10084   0.387E-01    0.419E+00
DAV:   4    -0.158665145135E+02    0.25691E-03   -0.55394E-03 10900   0.289E-01    0.119E+00
DAV:   5    -0.158668637186E+02   -0.34921E-03   -0.18498E-03  7132   0.210E-01    0.114E+00
DAV:   6    -0.158668857806E+02   -0.22062E-04   -0.41188E-04 10340   0.565E-02    0.586E-02
DAV:   7    -0.158668953629E+02   -0.95823E-05   -0.11121E-05  7348   0.151E-02    0.732E-02
DAV:   8    -0.158668951958E+02    0.16705E-06   -0.18993E-06  7700   0.669E-03
   1 F= -.15866895E+02 E0= -.15864890E+02  d E =-.401104E-02

The lowest states of the two searches for RbSr2AsN, in the potential:
group  atoms  Å³/atom  meV/atom
P1        20    30.61       0.0
P1        20    30.44       3.2
P1        20    30.66       3.8
P1        20    30.90       4.5
P1        20    32.02       4.6
P1        20    32.02       4.6
P1        20    30.92       5.5
P1        20    31.90       6.7
P1        20    32.32       7.0
P1        30    31.80      10.8
P1        20    31.05      12.4
P1        20    30.45      15.2

The lowest of them:
P1; a 7.505, b 7.528, c 11.219, α 99.6, β 100.7, γ 92.6
Rb 0.456 0.686 0.140
Rb 0.479 0.209 0.536
Rb 0.470 0.696 0.487
Rb 0.979 0.701 0.521
Sr 0.550 0.800 0.835
Sr 0.966 0.200 0.506
Sr 0.691 0.343 0.905
Sr 0.307 0.188 0.177
Sr 0.145 0.223 0.868
Sr 0.833 0.058 0.129
Sr 0.035 0.761 0.885
Sr 0.942 0.571 0.171
As 0.803 0.012 0.705
As 0.146 0.933 0.324
As 0.258 0.491 0.718
As 0.687 0.369 0.316
N 0.469 0.099 0.975
N 0.340 0.978 0.968
N 0.019 0.284 0.055
N 0.778 0.688 0.985
Rb has 4 As/N at 3.20–3.78 Å; Sr has 4 or 5 As/N at 2.45–3.34 Å; N–N contacts of 1.28 Å.

The lowest states of the two searches for Sr2AsN, in the potential:
group  atoms  Å³/atom  meV/atom
Pm        16    26.65       0.0
P1        16    26.23       4.6
P1        32    26.23       8.4
P1        32    26.65      13.5
Cmce      16    26.03      20.9
Cmce      16    26.03      20.9
P21       32    22.65      22.7
Pnma      16    22.50      28.3
P1        32    22.72      37.6
Pm        16    27.22      39.5
P1        32    22.80      41.1
P21/c     16    26.00      47.4

The lowest of them:
Pm; a 7.424, b 7.672, c 7.497, α 90.0, β 93.1, γ 90.0
Sr 2c 0.665 0.768 0.291
Sr 2c 0.141 0.240 0.353
Sr 2c 0.700 0.244 0.800
Sr 1b 0.098 0.500 0.906
Sr 1a 0.291 0.000 0.921
As 1a 0.436 0.000 0.538
As 1b 0.891 0.500 0.535
As 1b 0.477 0.500 0.040
As 1a 0.908 0.000 0.081
N 2c 0.014 0.198 0.005
N 1a 0.663 0.000 0.019
N 1a 0.923 0.000 0.322
Sr has 4 to 6 As/N at 2.45–3.28 Å; As–N contacts of 1.81–1.85 Å.

The lowest states of the two searches for RbSr4As2N, in the potential:
group  atoms  Å³/atom  meV/atom
P21       32    28.61       0.0
P1        32    28.84       7.9
P1        32    28.57       8.8
P1        32    28.40       9.0
P1        32    28.41       9.9
P1        32    28.57       9.9
P1        48    30.16      21.4
Pc        32    28.65      27.1
P1        32    28.93      31.6
P1        48    28.74      31.8
P1        48    30.15      33.2
P1        48    28.59      33.9

The lowest of them:
P21; a 10.205, b 7.326, c 12.484, α 90.0, β 101.1, γ 90.0
Rb 2a 0.360 0.052 0.933
Rb 2a 0.397 0.786 0.167
Sr 2a 0.952 0.796 0.202
Sr 2a 0.547 0.201 0.542
Sr 2a 0.521 0.757 0.762
Sr 2a 0.714 0.934 0.354
Sr 2a 0.856 0.977 0.937
Sr 2a 0.967 0.228 0.515
Sr 2a 0.092 0.761 0.776
Sr 2a 0.221 0.074 0.358
As 2a 0.726 0.501 0.369
As 2a 0.332 0.530 0.902
As 2a 0.190 0.514 0.324
As 2a 0.876 0.561 0.916
N 2a 0.476 0.024 0.371
N 2a 0.964 0.007 0.356
Rb has 5 As/N at 3.06–3.85 Å; Sr has 3 to 5 As/N at 2.38–3.59 Å.

The lowest states of the two searches for RbSrN, in the potential:
group  atoms  Å³/atom  meV/atom
P1        48    40.90       0.0
P1        48    40.76       0.2
P1        24    40.76       4.8
P1        48    40.68       5.0
P1        48    42.33       9.5
P1        48    42.88      11.5
P1        36    42.84      15.0
P1        36    43.09      18.7
P1        36    42.97      22.1
P1        36    42.72      29.1
P1        36    42.68      30.9
P1        18    43.92      32.1

The lowest of them:
P1; a 7.742, b 13.366, c 19.871, α 75.8, β 80.2, γ 89.9
Rb 0.985 0.704 0.721
Rb 0.679 0.705 0.282
Rb 0.967 0.356 0.721
Rb 0.658 0.015 0.278
Rb 0.460 0.554 0.714
Rb 0.139 0.861 0.277
Rb 0.817 0.897 0.502
Rb 0.293 0.647 0.495
Rb 0.480 0.210 0.722
Rb 0.146 0.212 0.281
Rb 0.441 0.862 0.721
Rb 0.188 0.520 0.277
Rb 0.923 0.048 0.715
Rb 0.634 0.354 0.279
Rb 0.802 0.399 0.496
Rb 0.322 0.143 0.503
Sr 0.130 0.253 0.932
Sr 0.322 0.293 0.071
Sr 0.372 0.510 0.927
Sr 0.060 0.034 0.071
Sr 0.126 0.750 0.927
Sr 0.315 0.790 0.066
Sr 0.888 0.509 0.928
Sr 0.574 0.033 0.072
Sr 0.629 0.753 0.932
Sr 0.822 0.793 0.070
Sr 0.874 0.011 0.926
Sr 0.560 0.533 0.071
Sr 0.627 0.251 0.927
Sr 0.815 0.289 0.067
Sr 0.389 0.009 0.927
Sr 0.073 0.532 0.073
N 0.273 0.677 0.810
N 0.096 0.394 0.000
N 0.100 0.898 0.995
N 0.154 0.613 0.844
N 0.848 0.148 0.000
N 0.767 0.926 0.155
N 0.882 0.888 0.188
N 0.345 0.146 0.002
N 0.773 0.178 0.809
N 0.597 0.894 0.999
N 0.600 0.397 0.996
N 0.654 0.115 0.843
N 0.348 0.648 0.001
N 0.266 0.425 0.155
N 0.382 0.387 0.189
N 0.844 0.646 0.002
Rb has 0 to 2 N at 2.83–3.43 Å; Sr has 3 to 5 N at 2.55–3.03 Å; N–N contacts of 1.24 Å. Such a cell may have separated into a metal and a compound, so its energy needn't be one phase's.

The lowest states of the two searches for Rb4SrAs2, in the potential:
group    atoms  Å³/atom  meV/atom
P42/nmc     28    37.09       0.0
P42/nmc     28    37.09       0.0
C2/c        14    37.43       0.4
C2/c        14    37.44       0.4
C2/c        28    37.46       0.9
C2/m        42    36.95       2.0
C2/m        42    36.95       2.0
C2/m        14    37.56       2.3
C2/m        14    37.56       2.3
Ima2        14    36.92       6.0
Cc          14    36.94       6.0
P1          42    37.10       8.8

The lowest of them:
P42/nmc (origin choice 1); a 11.377, b 11.377, c 8.024, α 90.0, β 90.0, γ 90.0
Rb 8f 0.231 0.769 0.000
Rb 8g 0.500 0.667 0.206
Sr 4d 0.500 0.000 0.029
As 8g 0.719 0.000 0.282
Rb has 3 or 4 As at 3.51–3.72 Å; Sr has 4 As at 3.18–3.21 Å.

The lowest states of the two searches for RbSr4As3, in the potential:
group  atoms  Å³/atom  meV/atom
Pbam      16    33.28       0.0
P-1       64    33.46       4.5
P1        48    34.05       7.1
R3        48    33.64       8.0
C2        48    33.83       9.3
Pna21     32    34.74       9.5
Pna21     32    34.75       9.5
P1        48    34.01       9.7
P-6c2     16    31.88       9.9
C2        16    33.93      10.3
P1        32    34.23      12.3
P1        32    33.80      14.4

The lowest of them:
Pbam; a 8.064, b 14.120, c 4.676, α 90.0, β 90.0, γ 90.0
Rb 2b 0.000 0.000 0.500
Sr 4h 0.304 0.804 0.500
Sr 4g 0.836 0.396 0.000
As 4g 0.981 0.193 0.000
As 2d 0.500 0.000 0.500
Rb has 6 As at 3.59–4.03 Å; Sr has 4 or 5 As at 3.06–3.31 Å.

The lowest states of the two searches for RbSr2AsN2, in the potential:
group  atoms  Å³/atom  meV/atom
P-1       24    26.96       0.0
P21/c     24    26.40      13.7
P-1       24    26.66      18.0
P1        24    25.14      21.0
P1        24    24.82      21.6
P1        24    25.38      24.9
P1        24    26.41      25.7
P1        24    26.82      26.3
P-1       24    27.09      29.8
P-1       24    27.12      33.9
P-1       24    27.01      34.0
P1        24    26.42      34.5

The lowest of them:
P-1; a 8.612, b 8.949, c 9.866, α 71.1, β 64.5, γ 85.8
Rb 2i 0.657 0.155 0.795
Rb 2i 0.307 0.341 0.713
Sr 2i 0.692 0.374 0.049
Sr 2i 0.019 0.373 0.374
Sr 2i 0.337 0.112 0.431
Sr 2i 0.010 0.926 0.843
As 2i 0.315 0.756 0.610
As 2i 0.321 0.261 0.106
N 2i 0.923 0.189 0.923
N 2i 0.928 0.319 0.805
N 2i 0.082 0.200 0.610
N 2i 0.004 0.325 0.652
Rb has 7 As/N at 2.90–3.75 Å; Sr has 4 to 6 As/N at 2.42–3.32 Å; N–N contacts of 1.34–1.35 Å.

The lowest states of the two searches for Sr2AsN2, in the potential:
group  atoms  Å³/atom  meV/atom
Pnma      20    18.88       0.0
Cmcm      10    18.69      18.3
Cmcm      10    18.69      18.3
P1        40    19.13      50.5
Cmc21     10    18.89      64.2
Cmc21     10    18.89      64.2
P1        60    18.98      68.4
P1        30    18.96      69.3
P1        20    19.04      72.7
P1        40    19.10      74.4
Cm        30    18.82      76.5
P-1       10    18.30      77.4

The lowest of them:
Pnma; a 9.799, b 3.765, c 10.234, α 90.0, β 90.0, γ 90.0
Sr 4c 0.344 0.750 0.982
Sr 4c 0.989 0.750 0.159
As 4c 0.743 0.750 0.802
N 4c 0.847 0.750 0.950
N 4c 0.436 0.250 0.148
Sr has 8 or 9 As/N at 2.54–3.29 Å; As–N contacts of 1.82–1.83 Å.

The lowest states of the two searches for SrN, in the potential:
group  atoms  Å³/atom  meV/atom
C2/m       8    21.22       0.0
C2/m       8    21.22       0.0
C2/m      16    21.17       3.4
P2/m       8    21.14       6.3
P2/m       8    21.14       6.3
C2/m       8    20.52       7.5
C2/m       8    20.52       7.5
P2/m      16    21.06       8.0
P2/m      16    21.46       9.7
C2/m       8    22.08       9.7
Cm        16    21.45      11.5
Cm        32    21.19      12.8

The lowest of them:
C2/m; a 13.464, b 3.781, c 6.691, α 90.0, β 94.6, γ 90.0
Sr 4i 0.355 0.000 0.590
Sr 4i 0.154 0.000 0.889
N 4i 0.023 0.000 0.584
N 4i 0.245 0.000 0.248
Sr has 4 or 7 N at 2.54–2.94 Å; N–N contacts of 1.23 Å.

The lowest states of the two searches for SrN2, in the potential:
group   atoms  Å³/atom  meV/atom
I4/mmm      3    14.88       0.0
I4/mmm      3    14.88       0.0
P21/c      18    14.74       5.5
C2/c       18    14.74       7.1
P21/m      24    15.00       7.7
P-1        12    14.95       7.9
C2/c        6    14.98       8.2
C2/c        6    14.98       8.2
P21/m      18    15.03      10.0
Pnma       12    15.07      12.9
P-1        24    15.10      13.6
P-1        27    15.09      16.8

The lowest of them:
I4/mmm; a 3.776, b 3.776, c 6.264, α 90.0, β 90.0, γ 90.0
Sr 2a 0.000 0.000 0.000
N 4e 0.500 0.500 0.900
Sr has 10 N at 2.51–2.74 Å; N–N contacts of 1.25 Å.

The lowest states of the two searches for RbSrAs, in the potential:
group   atoms  Å³/atom  meV/atom
Pnma       12    34.94       0.0
Pnma       12    34.94       0.0
P4/nmm      6    38.97      12.0
P4/nmm      6    38.97      12.0
P21212     12    38.91      15.4
P21212     12    38.90      15.4
P-421m     12    38.92      15.4
P-421m     12    38.93      15.4
Pca21      36    38.83      15.7
Pca21      36    38.83      15.7
Pbcm       12    38.78      15.7
Pbcm       12    38.78      15.8

The lowest of them:
Pnma; a 8.924, b 5.235, c 8.975, α 90.0, β 90.0, γ 90.0
Rb 4c 0.514 0.750 0.333
Sr 4c 0.649 0.750 0.917
As 4c 0.201 0.250 0.398
Rb has 5 As at 3.51–3.87 Å; Sr has 4 As at 3.12–3.14 Å.

The lowest states of the two searches for Sr3AsN, in the potential:
group  atoms  Å³/atom  meV/atom
Pnma      20    25.97       0.0
Pnma      20    25.97       0.0
C2/c      30    25.96       4.4
C2/c      30    25.96       4.4
P21/m     40    25.96       6.1
Pmmn      40    25.96       6.1
Cm        60    25.96       7.5
Cm        60    25.96       7.5
Immm      60    25.95       8.0
Immm      60    25.95       8.0
Cc        60    25.96       9.2
Cc        60    25.95       9.2

The lowest of them:
Pnma; a 7.208, b 10.124, c 7.119, α 90.0, β 90.0, γ 90.0
Sr 8d 0.290 0.465 0.209
Sr 4c 0.984 0.250 0.934
As 4c 0.538 0.250 0.008
N 4a 0.500 0.000 0.500
Sr has 4 or 5 As/N at 2.58–3.50 Å.
